# More states and competing phases in DFT: YMnCNO3

DFT here is VASP in r²SCAN+rVV10.

C, as DFT relaxed it:
R-3m; a 2.455, b 2.455, c 9.983, α 90.0, β 90.0, γ 120.0
C 6c 0.333 0.667 0.833
C has 3 neighbours at 1.42 Å.

The relaxation of C on the coarser k-mesh, printed by the script:
step  energy/eV  volume/Å³  force/(eV/Å)  pressure/GPa  cycles
   1  -19.74072     18.795        0.0111        -0.225       6
   2   -19.7448     18.413        0.0983        -0.179       8
   3  -19.75034     17.425        0.1488         0.029       8
   4  -19.75082     17.332        0.0632        -0.023       6
   5  -19.75098     17.366        0.0048         -0.03       7

VASP's OSZICAR for C, on the final 17×16×10 k-mesh:
       N       E                     dE             d eps       ncg     rms          rms(c)
DAV:   1    -0.197526315477E+02   -0.19753E+02   -0.26505E-01 47522   0.656E+00    0.392E-01
DAV:   2    -0.197511483456E+02    0.14832E-02   -0.40661E-03 69217   0.468E-01    0.231E-01
DAV:   3    -0.197507218710E+02    0.42647E-03   -0.12704E-03 58042   0.246E-01    0.281E-02
DAV:   4    -0.197507253762E+02   -0.35052E-05   -0.35752E-05 62690   0.428E-02    0.120E-02
DAV:   5    -0.197507258853E+02   -0.50906E-06   -0.63658E-07 57149   0.654E-03
   1 F= -.19750726E+02 E0= -.19750697E+02  d E =-.580288E-04

N, as DFT relaxed it:
P42/mnm; a 3.963, b 3.963, c 5.140, α 90.0, β 90.0, γ 90.0
N 4f 0.902 0.902 0.000
N–N contacts of 1.10 Å.

The relaxation of N on the coarser k-mesh, printed by the script:
step  energy/eV  volume/Å³  force/(eV/Å)  pressure/GPa  cycles
   1  -36.09055     89.163        0.7985          0.74       8
   2   -36.0929     87.388        0.8177         0.817       9
   3  -36.09998     82.655        0.3877         0.419       8
   4  -36.10111     82.069        0.0048        -0.115       8
   5  -36.10132     81.142        0.0217        -0.126       8
   6  -36.10168     80.093        0.0029        -0.033       7
   7  -36.10164     80.718        0.0047        -0.097       9

VASP's OSZICAR for N, on the final 8×8×7 k-mesh:
       N       E                     dE             d eps       ncg     rms          rms(c)
DAV:   1    -0.361053631932E+02   -0.36105E+02   -0.62533E-01  2880   0.129E+01    0.654E-01
DAV:   2    -0.361016075842E+02    0.37556E-02   -0.13183E-02  3856   0.107E+00    0.344E-01
DAV:   3    -0.361016013584E+02    0.62258E-05   -0.34395E-03  4232   0.624E-01    0.723E-02
DAV:   4    -0.361016443122E+02   -0.42954E-04   -0.12937E-04  4576   0.113E-01    0.242E-02
DAV:   5    -0.361016557763E+02   -0.11464E-04   -0.96922E-06  3792   0.270E-02    0.373E-03
DAV:   6    -0.361016569984E+02   -0.12221E-05   -0.75123E-07  3240   0.107E-02    0.120E-03
DAV:   7    -0.361016577201E+02   -0.72174E-06   -0.36363E-07  3216   0.700E-03
   1 F= -.36101658E+02 E0= -.36101658E+02  d E =-.258984E-11

YMnO3, as DFT relaxed it:
Pnma; a 5.798, b 7.366, c 5.254, α 90.0, β 90.0, γ 90.0
Y 4c 0.583 0.250 0.518
Mn 4b 0.500 0.000 0.000
O 4c 0.962 0.250 0.388
O 8d 0.825 0.054 0.799
Y has 8 O at 2.24–2.57 Å; Mn has 6 O at 1.91–2.20 Å.

The relaxation of YMnO3 on the coarser k-mesh, printed by the script:
step   energy/eV  volume/Å³  force/(eV/Å)  pressure/GPa  cycles
   1  -275.67554    225.399        0.0266        -0.767      22
   2  -275.68002    224.357        0.0121        -0.009      17

VASP's OSZICAR for YMnO3, on the final 5×4×3 k-mesh:
       N       E                     dE             d eps       ncg     rms          rms(c)
DAV:   1     0.408003866030E+04    0.40800E+04   -0.87824E+04 11108   0.245E+03
DAV:   2     0.496994420349E+03   -0.35830E+04   -0.34131E+04 11420   0.113E+03
DAV:   3    -0.222188162239E+03   -0.71918E+03   -0.64654E+03 15768   0.573E+02
DAV:   4    -0.352729110656E+03   -0.13054E+03   -0.12055E+03 16524   0.267E+02
DAV:   5    -0.372299788836E+03   -0.19571E+02   -0.19043E+02 16504   0.111E+02
DAV:   6    -0.376113493032E+03   -0.38137E+01   -0.37270E+01 16704   0.383E+01    0.813E+01
DAV:   7    -0.281976691585E+03    0.94137E+02   -0.71559E+01 14556   0.119E+02    0.575E+01
DAV:   8    -0.275144438438E+03    0.68323E+01   -0.73210E+01 15512   0.956E+01    0.488E+01
DAV:   9    -0.275682671473E+03   -0.53823E+00   -0.85739E+00 15456   0.408E+01    0.433E+01
DAV:  10    -0.275741274506E+03   -0.58603E-01   -0.41835E+00 15672   0.216E+01    0.722E+00
DAV:  11    -0.275688780282E+03    0.52494E-01   -0.95044E-01 15984   0.116E+01    0.428E+00
DAV:  12    -0.275679264274E+03    0.95160E-02   -0.50382E-01 16408   0.666E+00    0.148E+00
DAV:  13    -0.275675664237E+03    0.36000E-02   -0.96858E-02 15344   0.388E+00    0.107E+00
DAV:  14    -0.275679149154E+03   -0.34849E-02   -0.28709E-02 16208   0.131E+00    0.806E-01
DAV:  15    -0.275679099575E+03    0.49579E-04   -0.99114E-03 15904   0.141E+00    0.211E-01
DAV:  16    -0.275679172479E+03   -0.72905E-04   -0.25681E-03 15664   0.356E-01    0.143E-01
DAV:  17    -0.275679200777E+03   -0.28298E-04   -0.69631E-04 15568   0.242E-01    0.770E-02
DAV:  18    -0.275679207420E+03   -0.66425E-05   -0.20992E-04 15000   0.127E-01    0.240E-02
DAV:  19    -0.275679221219E+03   -0.13799E-04   -0.47767E-05 10440   0.643E-02    0.770E-03
DAV:  20    -0.275679226056E+03   -0.48367E-05   -0.12104E-05  8392   0.553E-02
   1 F= -.27567923E+03 E0= -.27567923E+03  d E =-.147764E-06  mag=    16.0001

C3N, as DFT relaxed it:
Cmmm; a 4.252, b 7.364, c 6.322, α 90.0, β 90.0, γ 90.0
C 8q 0.167 0.333 0.500
C 4h 0.333 0.500 0.500
N 4i 0.000 0.575 0.000
C has 4 or 6 N at 3.31–3.95 Å; C–C contacts of 1.42 Å; N–N contacts of 1.10 Å.

The relaxation of C3N on the coarser k-mesh, printed by the script:
step  energy/eV  volume/Å³  force/(eV/Å)  pressure/GPa  cycles
   1  -77.06029    111.169        0.6803         0.671       7
   2  -77.07311    108.947        0.6938         0.849       8
   3  -77.09064     106.02        0.6483         0.837       8
   4  -77.10583    103.122        0.5596         0.756       8
   5  -77.11582    100.272        0.3842         0.547       8
   6  -77.11841     98.196        0.0128        -0.071       8
   7  -77.11868     98.969        0.0087        -0.147       9

VASP's OSZICAR for C3N, on the final 9×9×5 k-mesh:
       N       E                     dE             d eps       ncg     rms          rms(c)
DAV:   1    -0.771576928837E+02   -0.77158E+02   -0.12508E+00  5992   0.149E+01    0.830E-01
DAV:   2    -0.771514407200E+02    0.62522E-02   -0.31759E-02  6616   0.127E+00    0.471E-01
DAV:   3    -0.771491634477E+02    0.22773E-02   -0.73482E-03  6544   0.670E-01    0.707E-02
DAV:   4    -0.771490934739E+02    0.69974E-04   -0.37254E-04  7160   0.146E-01    0.295E-02
DAV:   5    -0.771490587681E+02    0.34706E-04   -0.59321E-05  7040   0.658E-02    0.114E-02
DAV:   6    -0.771490589688E+02   -0.20064E-06   -0.16341E-05  6856   0.298E-02
   1 F= -.77149059E+02 E0= -.77147820E+02  d E =-.247800E-02
